# A pull to the peak of the stress for S1: SrVPo3

Its self-consistent runs, the preliminary ones and those for corrections included. Energies and band edges depend on the program, functional, cutoff and k-points. 7 more runs aren't shown, and the results use them
| Program | Functional | Cutoff (eV) | Cell | Å³/atom | k-points | Energy (eV) | Pressure (GPa) | Largest force (eV/Å) |
| --- | --- | --- | --- | --- | --- | --- | --- | --- |
| Our DFT code | r2scan+rvv10 (spin) | 500 | Sr4V4Po12 | 33.381 | 10 | −228717.45901 | −0.151 | 0.3401 |
| Our DFT code | r2scan+rvv10 (spin) | 500 | Sr4V4Po12 | 33.667 | 61 | −228717.53599 | −0.340 | 0.0009 |
| Our DFT code | r2scan+rvv10 (spin) | 500 | Sr4V4Po12 | 33.667 | 61 | −228717.53782 | −0.338 | 0.0012 |
| Our DFT code | r2scan+rvv10 (spin) | 500 | Sr4V4Po12 | 33.352 | 61 | −228717.54795 | −0.042 | 0.0011 |
| Our DFT code | r2scan+rvv10 (spin) | 500 | Sr4V4Po12 | 33.814 | 61 | −228717.51348 | −0.113 | 0.0015 |
| Our DFT code | r2scan+rvv10 (spin) | 500 | Sr4V4Po12 | 33.789 | 61 | −228717.51783 | −0.100 | 0.0017 |
| Our DFT code | r2scan+rvv10 (spin) | 500 | Sr4V4Po12 | 33.800 | 61 | −228717.51964 | −0.089 | 0.0005 |
| Our DFT code | r2scan+rvv10 (spin) | 500 | Sr4V4Po12 | 33.793 | 61 | −228717.51984 | −0.092 | 0.0004 |
| Our DFT code | r2scan+rvv10 (spin) | 500 | Sr4V4Po12 | 33.797 | 61 | −228717.51998 | −0.093 | 0.0014 |
| Our DFT code | r2scan+rvv10 (spin) | 500 | Sr4V4Po12 | 33.510 | 61 | −228717.54002 | −0.075 | 0.0017 |
| Our DFT code | r2scan+rvv10 (spin) | 500 | Sr4V4Po12 | 33.504 | 61 | −228717.54050 | −0.072 | 0.0002 |
| Our DFT code | r2scan+rvv10 (spin) | 500 | Sr4V4Po12 | 33.507 | 61 | −228717.54076 | −0.074 | 0.0010 |
| Our DFT code | r2scan+rvv10 (spin) | 500 | Sr4V4Po12 | 33.656 | 61 | −228717.53038 | −0.092 | 0.0009 |
| Our DFT code | r2scan+rvv10 (spin) | 500 | Sr4V4Po12 | 33.654 | 61 | −228717.53051 | −0.088 | 0.0003 |
| Our DFT code | r2scan+rvv10 (spin) | 500 | Sr4V4Po12 | 33.791 | 61 | −228717.51981 | −0.094 | 0.0018 |
| Our DFT code | r2scan+rvv10 (spin) | 500 | Sr4V4Po12 | 33.799 | 61 | −228717.52002 | −0.093 | 0.0015 |
| Our DFT code | r2scan+rvv10 (spin) | 500 | Sr4V4Po12 | 33.792 | 61 | −228717.52003 | −0.090 | 0.0004 |
| Our DFT code | r2scan+rvv10 (spin) | 500 | Sr4V4Po12 | 33.916 | 61 | −228717.50985 | −0.088 | 0.0014 |
| Our DFT code | r2scan+rvv10 (spin) | 500 | Sr4V4Po12 | 33.915 | 61 | −228717.50990 | −0.086 | 0.0008 |
